# A search under pressure: Cs7K6Rb7Tl7N9

DFT here is VASP in r²SCAN+rVV10.

P1 at 2.5 GPa, as DFT relaxed it:
P1; a 9.228, b 11.455, c 11.894, α 117.0, β 107.4, γ 94.4
Cs 0.331 0.428 0.741
Cs 0.183 0.640 0.061
Cs 0.288 0.082 0.111
Cs 0.191 0.267 0.936
Cs 0.870 0.515 0.186
Cs 0.571 0.748 0.325
Cs 0.047 0.228 0.345
K 0.864 0.859 0.231
K 0.744 0.529 0.896
K 0.927 0.651 0.749
K 0.283 0.995 0.350
K 0.929 0.975 0.904
K 0.700 0.453 0.367
Rb 0.696 0.095 0.054
Rb 0.289 0.447 0.287
Rb 0.502 0.784 0.981
Rb 0.561 0.706 0.672
Rb 0.534 0.241 0.866
Rb 0.929 0.307 0.684
Rb 0.684 0.045 0.653
Tl 0.128 0.041 0.583
Tl 0.550 0.325 0.523
Tl 0.644 0.108 0.350
Tl 0.942 0.813 0.573
Tl 0.299 0.921 0.772
Tl 0.142 0.607 0.570
Tl 0.232 0.779 0.458
N 0.934 0.785 0.002
N 0.791 0.795 0.952
N 0.054 0.885 0.096
N 0.515 0.458 0.146
N 0.557 0.579 0.041
N 0.477 0.481 0.044
N 0.976 0.255 0.074
N 0.869 0.314 0.909
N 0.869 0.233 0.960
Cs has 1 to 6 N at 2.91–3.71 Å; K has 1 to 5 N at 2.66–2.94 Å; Rb has 1 to 4 N at 2.79–3.37 Å; N–N contacts of 1.30–1.32 Å.

VASP's OSZICAR for P1 at 2.5 GPa, and the stress from its OUTCAR, to which the script adds a correction for the finite basis (the Pulay stress):
       N       E                     dE             d eps       ncg     rms          rms(c)
DAV:   1    -0.793735219614E+03   -0.79374E+03   -0.86805E+00  7888   0.146E+01    0.154E+01
DAV:   2    -0.793612449363E+03    0.12277E+00   -0.97503E-01  9968   0.632E+00    0.897E+00
DAV:   3    -0.793598526405E+03    0.13923E-01   -0.36019E-01 10608   0.321E+00    0.574E+00
DAV:   4    -0.793609071354E+03   -0.10545E-01   -0.11065E-01 10584   0.122E+00    0.445E+00
DAV:   5    -0.793603209200E+03    0.58622E-02   -0.46990E-02 10776   0.129E+00    0.262E+00
DAV:   6    -0.793604072066E+03   -0.86287E-03   -0.15902E-02 10304   0.424E-01    0.120E+00
DAV:   7    -0.793603663658E+03    0.40841E-03   -0.50842E-03 11600   0.275E-01    0.148E+00
DAV:   8    -0.793603834227E+03   -0.17057E-03   -0.19046E-03 10568   0.155E-01    0.276E-01
DAV:   9    -0.793603760340E+03    0.73888E-04   -0.76023E-04  9728   0.139E-01    0.559E-01
DAV:  10    -0.793603816146E+03   -0.55806E-04   -0.57337E-04 10192   0.699E-02    0.176E-01
DAV:  11    -0.793603789059E+03    0.27088E-04   -0.96863E-05  7336   0.479E-02    0.229E-01
DAV:  12    -0.793603791406E+03   -0.23471E-05   -0.26677E-05  5384   0.230E-02
   1 F= -.79360379E+03 E0= -.79360379E+03  d E =-.308059E-28
  in kB      24.53444    24.72775    24.66778    -0.05108     0.02860    -0.03909
  external pressure =       24.64 kB  Pullay stress =        0.00 kB

P2 at 2.5 GPa, as DFT relaxed it:
P1; a 8.456, b 12.201, c 12.279, α 118.5, β 93.9, γ 105.4
Cs 0.788 0.937 0.473
Cs 0.076 0.348 0.370
Cs 0.791 0.032 0.012
Cs 0.928 0.191 0.805
Cs 0.228 0.815 0.215
Cs 0.377 0.445 0.993
Cs 0.966 0.644 0.656
K 0.117 0.789 0.488
K 0.909 0.520 0.914
K 0.176 0.086 0.473
K 0.711 0.831 0.145
K 0.232 0.201 0.087
K 0.442 0.340 0.487
Rb 0.047 0.864 0.982
Rb 0.653 0.791 0.663
Rb 0.498 0.087 0.225
Rb 0.786 0.240 0.512
Rb 0.353 0.958 0.799
Rb 0.409 0.639 0.356
Rb 0.464 0.186 0.720
Tl 0.214 0.444 0.716
Tl 0.599 0.581 0.797
Tl 0.368 0.729 0.906
Tl 0.999 0.450 0.149
Tl 0.640 0.284 0.055
Tl 0.685 0.448 0.334
Tl 0.789 0.619 0.224
N 0.921 0.080 0.319
N 0.168 0.092 0.246
N 0.005 0.037 0.230
N 0.475 0.914 0.570
N 0.497 0.031 0.465
N 0.421 0.930 0.478
N 0.004 0.961 0.817
N 0.121 0.025 0.682
N 0.017 0.941 0.703
Cs has 2 to 6 N at 2.86–5.16 Å; K has 0 to 6 N at 2.71–3.80 Å; Rb has 2 to 4 N at 2.80–3.32 Å; N–N contacts of 1.30–1.32 Å.

VASP's OSZICAR for P2 at 2.5 GPa, and the stress from its OUTCAR, to which the script adds a correction for the finite basis (the Pulay stress):
       N       E                     dE             d eps       ncg     rms          rms(c)
DAV:   1     0.570306207084E+04    0.57031E+04   -0.14811E+05  4352   0.180E+03
DAV:   2     0.809952921081E+03   -0.48931E+04   -0.46831E+04  4656   0.685E+02
DAV:   3    -0.689233290678E+03   -0.14992E+04   -0.14271E+04  6992   0.461E+02
DAV:   4    -0.924293253886E+03   -0.23506E+03   -0.22829E+03  7328   0.187E+02
DAV:   5    -0.942476950658E+03   -0.18184E+02   -0.17798E+02  7112   0.587E+01
DAV:   6    -0.945181016375E+03   -0.27041E+01   -0.26852E+01  7808   0.165E+01    0.310E+02
DAV:   7    -0.816390933736E+03    0.12879E+03   -0.25654E+01  5936   0.350E+01    0.177E+02
DAV:   8    -0.797777299528E+03    0.18614E+02   -0.26094E+01  7352   0.183E+01    0.312E+01
DAV:   9    -0.797459549602E+03    0.31775E+00   -0.89622E+00  6816   0.795E+00    0.290E+01
DAV:  10    -0.793909492030E+03    0.35501E+01   -0.96316E+00  7256   0.919E+00    0.237E+01
DAV:  11    -0.793966891577E+03   -0.57400E-01   -0.64453E+00  6888   0.676E+00    0.224E+01
DAV:  12    -0.793673069864E+03    0.29382E+00   -0.17146E+00  6936   0.528E+00    0.161E+01
DAV:  13    -0.794651884426E+03   -0.97881E+00   -0.67392E+00  7040   0.906E+00    0.709E+00
DAV:  14    -0.794798901612E+03   -0.14702E+00   -0.14493E+00  6464   0.393E+00    0.666E+00
DAV:  15    -0.793891411890E+03    0.90749E+00   -0.97405E-01  7536   0.569E+00    0.554E+00
DAV:  16    -0.793610213790E+03    0.28120E+00   -0.13567E+00  7192   0.602E+00    0.308E+00
DAV:  17    -0.793657691231E+03   -0.47477E-01   -0.33867E-01  6352   0.170E+00    0.256E+00
DAV:  18    -0.793668617167E+03   -0.10926E-01   -0.65742E-02  7432   0.105E+00    0.179E+00
DAV:  19    -0.793638479402E+03    0.30138E-01   -0.10561E-01  6592   0.114E+00    0.121E+00
DAV:  20    -0.793640789985E+03   -0.23106E-02   -0.29584E-02  6512   0.646E-01    0.119E+00
DAV:  21    -0.793640600529E+03    0.18946E-03   -0.71108E-03  7664   0.415E-01    0.614E-01
DAV:  22    -0.793641209226E+03   -0.60870E-03   -0.27592E-03  7144   0.193E-01    0.569E-01
DAV:  23    -0.793640769072E+03    0.44015E-03   -0.77708E-04  7168   0.106E-01    0.508E-01
DAV:  24    -0.793640727472E+03    0.41601E-04   -0.72796E-04  6272   0.120E-01    0.340E-01
DAV:  25    -0.793640790802E+03   -0.63330E-04   -0.12801E-03  6656   0.132E-01    0.194E-01
DAV:  26    -0.793640777202E+03    0.13600E-04   -0.45327E-04  6000   0.101E-01    0.147E-01
DAV:  27    -0.793640780425E+03   -0.32236E-05   -0.20737E-04  5744   0.708E-02    0.118E-01
DAV:  28    -0.793640763457E+03    0.16969E-04   -0.89435E-05  5648   0.503E-02    0.129E-01
DAV:  29    -0.793640757166E+03    0.62905E-05   -0.28260E-05  3704   0.322E-02
   1 F= -.79364076E+03 E0= -.79364076E+03  d E =-.655772E-14
  in kB      24.33272    24.38703    24.29537    -0.12482    -0.07029    -0.02050
  external pressure =       24.34 kB  Pullay stress =        0.00 kB

S6 at 2.5 GPa, as DFT relaxed it:
P1; a 8.138, b 8.618, c 19.649, α 89.7, β 82.0, γ 66.1
Cs 0.782 0.028 0.954
Cs 0.595 0.519 0.797
Cs 0.646 0.095 0.722
Cs 0.104 0.281 0.700
Cs 0.033 0.739 0.781
Cs 0.964 0.460 0.940
Cs 0.318 0.978 0.831
K 0.292 0.491 0.575
K 0.716 0.241 0.447
K 0.307 0.576 0.383
K 0.850 0.535 0.328
K 0.331 0.004 0.005
K 0.875 0.292 0.146
Rb 0.968 0.745 0.094
Rb 0.902 0.967 0.285
Rb 0.366 0.296 0.195
Rb 0.451 0.783 0.192
Rb 0.473 0.526 0.990
Rb 0.068 0.994 0.559
Rb 0.350 0.047 0.393
Tl 0.714 0.412 0.609
Tl 0.423 0.786 0.654
Tl 0.568 0.677 0.494
Tl 0.867 0.813 0.455
Tl 0.997 0.424 0.485
Tl 0.513 0.039 0.557
Tl 0.830 0.711 0.608
N 0.603 0.747 0.917
N 0.417 0.252 0.912
N 0.189 0.796 0.926
N 0.127 0.701 0.950
N 0.290 0.374 0.814
N 0.902 0.121 0.810
N 0.695 0.778 0.871
N 0.355 0.314 0.863
N 0.904 0.231 0.846
Cs has 3 to 8 N at 2.79–3.50 Å; K has 0 or 3 N at 2.79–3.04 Å; Rb has 0 to 4 N at 2.82–3.03 Å; N–N contacts of 1.18–1.19 Å.

VASP's OSZICAR for S6 at 2.5 GPa, and the stress from its OUTCAR, to which the script adds a correction for the finite basis (the Pulay stress):
       N       E                     dE             d eps       ncg     rms          rms(c)
DAV:   1    -0.798627058819E+03   -0.79863E+03   -0.23114E+01 12720   0.135E+01    0.199E+01
DAV:   2    -0.809152735642E+03   -0.10526E+02   -0.13476E+02 16980   0.342E+01    0.227E+01
DAV:   3    -0.798091486608E+03    0.11061E+02   -0.11517E+01 14940   0.135E+01    0.111E+01
DAV:   4    -0.795982879455E+03    0.21086E+01   -0.88188E+00 16476   0.552E+00    0.897E+00
DAV:   5    -0.795579110408E+03    0.40377E+00   -0.20404E+00 15900   0.276E+00    0.561E+00
DAV:   6    -0.795555322056E+03    0.23788E-01   -0.22092E-01 15852   0.117E+00    0.655E+00
DAV:   7    -0.795566927694E+03   -0.11606E-01   -0.39246E-02 17340   0.536E-01    0.754E+00
DAV:   8    -0.795630429141E+03   -0.63501E-01   -0.52554E-01 15864   0.105E+00    0.106E+01
DAV:   9    -0.795600473641E+03    0.29955E-01   -0.70536E-01 16344   0.238E+00    0.178E+01
DAV:  10    -0.795989912540E+03   -0.38944E+00   -0.11871E+00 15312   0.167E+00    0.232E+01
DAV:  11    -0.795766392793E+03    0.22352E+00   -0.22273E-01 13860   0.954E-01    0.237E+01
DAV:  12    -0.795546937472E+03    0.21946E+00   -0.78972E-01 15228   0.123E+00    0.277E+01
DAV:  13    -0.795760947556E+03   -0.21401E+00   -0.34262E-01 14352   0.996E-01    0.328E+01
DAV:  14    -0.795815801748E+03   -0.54854E-01   -0.55655E-02 15204   0.470E-01    0.359E+01
DAV:  15    -0.795733211594E+03    0.82590E-01   -0.27690E-02 14700   0.358E-01    0.339E+01
DAV:  16    -0.795759143571E+03   -0.25932E-01   -0.15387E-02 14856   0.350E-01    0.390E+01
DAV:  17    -0.795640365366E+03    0.11878E+00   -0.95443E-02 15588   0.532E-01    0.336E+01
DAV:  18    -0.795525309241E+03    0.11506E+00   -0.21385E-01 15252   0.976E-01    0.208E+01
DAV:  19    -0.795484023412E+03    0.41286E-01   -0.17342E-01 16704   0.827E-01    0.425E+00
DAV:  20    -0.795480885797E+03    0.31376E-02   -0.74944E-02 17280   0.487E-01    0.265E+00
DAV:  21    -0.795482200605E+03   -0.13148E-02   -0.47371E-03 14568   0.179E-01    0.234E+00
DAV:  22    -0.795480221352E+03    0.19793E-02   -0.42366E-03 15300   0.172E-01    0.172E+00
DAV:  23    -0.795478969026E+03    0.12523E-02   -0.63348E-03 14472   0.258E-01    0.543E-01
DAV:  24    -0.795478920800E+03    0.48225E-04   -0.13301E-03 15540   0.106E-01    0.857E-01
DAV:  25    -0.795479178437E+03   -0.25764E-03   -0.74019E-04 14856   0.676E-02    0.420E-01
DAV:  26    -0.795479068619E+03    0.10982E-03   -0.23609E-04 14064   0.391E-02    0.678E-01
DAV:  27    -0.795479239989E+03   -0.17137E-03   -0.41991E-04 11856   0.464E-02    0.541E-01
DAV:  28    -0.795479090312E+03    0.14968E-03   -0.12267E-04 13032   0.398E-02    0.359E-01
DAV:  29    -0.795479159853E+03   -0.69541E-04   -0.37487E-05  8244   0.185E-02    0.390E-01
DAV:  30    -0.795478794716E+03    0.36514E-03   -0.38685E-04 11808   0.489E-02    0.226E-01
DAV:  31    -0.795478771734E+03    0.22982E-04   -0.10229E-04 13392   0.310E-02    0.211E-01
DAV:  32    -0.795478606591E+03    0.16514E-03   -0.15725E-04 10524   0.252E-02    0.169E-01
DAV:  33    -0.795478524801E+03    0.81790E-04   -0.10557E-04 11568   0.234E-02    0.121E-01
DAV:  34    -0.795478494274E+03    0.30526E-04   -0.42961E-05  9324   0.153E-02    0.101E-01
DAV:  35    -0.795478461703E+03    0.32571E-04   -0.44847E-05  9228   0.175E-02    0.730E-02
DAV:  36    -0.795478434042E+03    0.27662E-04   -0.13937E-04 12720   0.204E-02    0.252E-02
DAV:  37    -0.795478436703E+03   -0.26612E-05   -0.14086E-05  8112   0.131E-02
   1 F= -.79547844E+03 E0= -.79543709E+03  d E =-.826924E-01
  in kB      24.84757    24.02260    24.38563    -0.15310    -0.05837    -0.12165
  external pressure =       24.42 kB  Pullay stress =        0.00 kB

S354 at 2.5 GPa, as DFT relaxed it:
P1; a 7.978, b 8.819, c 19.186, α 91.9, β 93.8, γ 113.0
Cs 0.755 0.918 0.049
Cs 0.610 0.448 0.188
Cs 0.018 0.235 0.220
Cs 0.488 0.489 0.001
Cs 0.052 0.534 0.081
Cs 0.339 0.003 0.154
Cs 0.299 0.934 0.606
K 0.282 0.512 0.388
K 0.670 0.738 0.541
K 0.255 0.407 0.601
K 0.811 0.472 0.665
K 0.656 0.881 0.285
K 0.097 0.761 0.298
Rb 0.321 0.047 0.973
Rb 0.885 0.234 0.929
Rb 0.884 0.704 0.857
Rb 0.840 0.038 0.720
Rb 0.346 0.677 0.805
Rb 0.394 0.218 0.786
Rb 0.050 0.999 0.440
Tl 0.718 0.561 0.378
Tl 0.420 0.193 0.333
Tl 0.531 0.312 0.494
Tl 0.814 0.168 0.544
Tl 0.975 0.553 0.503
Tl 0.487 0.949 0.434
Tl 0.819 0.261 0.387
N 0.639 0.224 0.060
N 0.469 0.715 0.142
N 0.256 0.278 0.093
N 0.120 0.198 0.057
N 0.296 0.611 0.238
N 0.902 0.865 0.197
N 0.743 0.225 0.108
N 0.381 0.662 0.190
N 0.938 0.774 0.160
Cs has 0 to 8 N at 2.83–3.51 Å; K has 0 to 4 N at 2.71–3.06 Å; Rb has 0 or 3 N at 2.80–3.67 Å; N–N contacts of 1.18–1.20 Å.

VASP's OSZICAR for S354 at 2.5 GPa, and the stress from its OUTCAR, to which the script adds a correction for the finite basis (the Pulay stress):
       N       E                     dE             d eps       ncg     rms          rms(c)
DAV:   1    -0.815205756799E+03   -0.81521E+03   -0.87378E+01 15240   0.228E+01    0.378E+01
DAV:   2    -0.824456810192E+03   -0.92511E+01   -0.27148E+02 17364   0.579E+01    0.370E+01
DAV:   3    -0.798941163507E+03    0.25516E+02   -0.34387E+01 14976   0.232E+01    0.206E+01
DAV:   4    -0.795539988734E+03    0.34012E+01   -0.12452E+01 15492   0.757E+00    0.127E+01
DAV:   5    -0.795595242063E+03   -0.55253E-01   -0.19011E+00 15468   0.323E+00    0.636E+00
DAV:   6    -0.795327866678E+03    0.26738E+00   -0.64589E-01 17100   0.181E+00    0.690E+00
DAV:   7    -0.795417606315E+03   -0.89740E-01   -0.24928E-01 15168   0.914E-01    0.697E+00
DAV:   8    -0.795677083134E+03   -0.25948E+00   -0.19635E+00 16536   0.177E+00    0.600E+00
DAV:   9    -0.795545148248E+03    0.13193E+00   -0.84490E-01 15684   0.189E+00    0.785E+00
DAV:  10    -0.795499115874E+03    0.46032E-01   -0.18839E-01 15912   0.978E-01    0.895E+00
DAV:  11    -0.795815625586E+03   -0.31651E+00   -0.49847E-01 15408   0.114E+00    0.178E+01
DAV:  12    -0.795582289319E+03    0.23334E+00   -0.16007E-01 14724   0.762E-01    0.168E+01
DAV:  13    -0.795303293327E+03    0.27900E+00   -0.35130E-01 16296   0.107E+00    0.132E+01
DAV:  14    -0.795309668363E+03   -0.63750E-02   -0.21172E-02 13212   0.385E-01    0.129E+01
DAV:  15    -0.795268973391E+03    0.40695E-01   -0.18257E-02 18204   0.317E-01    0.110E+01
DAV:  16    -0.795261010894E+03    0.79625E-02   -0.31926E-03 15924   0.152E-01    0.107E+01
DAV:  17    -0.795277368458E+03   -0.16358E-01   -0.39620E-03 16572   0.247E-01    0.112E+01
DAV:  18    -0.795195465906E+03    0.81903E-01   -0.94215E-02 16104   0.690E-01    0.764E+00
DAV:  19    -0.795167242215E+03    0.28224E-01   -0.56216E-02 16344   0.476E-01    0.489E+00
DAV:  20    -0.795150768656E+03    0.16474E-01   -0.67679E-02 16812   0.505E-01    0.230E+00
DAV:  21    -0.795164150028E+03   -0.13381E-01   -0.10172E-01 16896   0.588E-01    0.518E+00
DAV:  22    -0.795158366490E+03    0.57835E-02   -0.20218E-02 14052   0.316E-01    0.464E+00
DAV:  23    -0.795156868896E+03    0.14976E-02   -0.23806E-03 15576   0.128E-01    0.468E+00
DAV:  24    -0.795152389214E+03    0.44797E-02   -0.68946E-03 17004   0.239E-01    0.358E+00
DAV:  25    -0.795150845544E+03    0.15437E-02   -0.26409E-03 15504   0.129E-01    0.291E+00
DAV:  26    -0.795150215505E+03    0.63004E-03   -0.11662E-03 15468   0.851E-02    0.217E+00
DAV:  27    -0.795150541873E+03   -0.32637E-03   -0.18609E-03 13728   0.896E-02    0.250E+00
DAV:  28    -0.795149696824E+03    0.84505E-03   -0.80828E-04 15132   0.149E-01    0.181E+00
DAV:  29    -0.795148912991E+03    0.78383E-03   -0.69018E-03 16056   0.261E-01    0.192E-01
DAV:  30    -0.795148800071E+03    0.11292E-03   -0.20277E-03 14136   0.130E-01    0.228E-01
DAV:  31    -0.795148835389E+03   -0.35318E-04   -0.29303E-04 10980   0.476E-02    0.206E-01
DAV:  32    -0.795148788818E+03    0.46571E-04   -0.35205E-05 10368   0.203E-02    0.196E-01
DAV:  33    -0.795148727099E+03    0.61719E-04   -0.16624E-04  8184   0.232E-02    0.154E-01
DAV:  34    -0.795148643872E+03    0.83227E-04   -0.28103E-04 14124   0.548E-02    0.160E-01
DAV:  35    -0.795148632610E+03    0.11262E-04   -0.17181E-04 13884   0.414E-02    0.114E-01
DAV:  36    -0.795148634282E+03   -0.16728E-05   -0.13703E-05  8376   0.180E-02
   1 F= -.79514863E+03 E0= -.79509593E+03  d E =-.105417E+00
  in kB      24.47046    24.11258    24.27947    -0.02434    -0.08246    -0.10662
  external pressure =       24.29 kB  Pullay stress =        0.00 kB

RbTl at 2.5 GPa, as DFT relaxed it:
Cmce; a 14.830, b 14.572, c 8.159, α 90.0, β 90.0, γ 90.0
Rb 8e 0.250 0.295 0.750
Rb 8d 0.672 0.500 0.500
Rb 8f 0.000 0.802 0.441
Tl 8f 0.000 0.447 0.700
Tl 16g 0.883 0.395 0.412
Rb has 8 to 14 neighbours at 3.56–4.48 Å; Tl has 9 neighbours at 3.02–4.14 Å.

VASP's OSZICAR for RbTl at 2.5 GPa, and the stress from its OUTCAR, to which the script adds a correction for the finite basis (the Pulay stress):
       N       E                     dE             d eps       ncg     rms          rms(c)
DAV:   1    -0.824605209841E+03   -0.82461E+03   -0.58877E+00  3840   0.158E+01    0.324E+01
DAV:   2    -0.824597413488E+03    0.77964E-02   -0.84987E-01  5272   0.538E+00    0.285E+01
DAV:   3    -0.824856432584E+03   -0.25902E+00   -0.22572E+00  4760   0.556E+00    0.202E+02
DAV:   4    -0.824542300327E+03    0.31413E+00   -0.33045E+00  4992   0.617E+00    0.323E+00
DAV:   5    -0.824599028725E+03   -0.56728E-01   -0.49761E-01  5536   0.151E+00    0.122E+01
DAV:   6    -0.824609280673E+03   -0.10252E-01   -0.83111E-02  4944   0.768E-01    0.138E+01
DAV:   7    -0.824609549692E+03   -0.26902E-03   -0.15708E-02  5064   0.317E-01    0.108E+01
DAV:   8    -0.824609014589E+03    0.53510E-03   -0.28266E-03  4680   0.124E-01    0.881E+00
DAV:   9    -0.824608112149E+03    0.90244E-03   -0.18361E-03  3616   0.968E-02    0.469E+00
DAV:  10    -0.824607999013E+03    0.11314E-03   -0.65950E-04  3264   0.524E-02    0.297E+00
DAV:  11    -0.824607912632E+03    0.86381E-04   -0.48326E-04  2872   0.458E-02    0.798E-01
DAV:  12    -0.824607937291E+03   -0.24659E-04   -0.18993E-04  2792   0.447E-02    0.178E-01
DAV:  13    -0.824607944867E+03   -0.75763E-05   -0.59606E-05  2304   0.260E-02    0.317E-01
DAV:  14    -0.824607941264E+03    0.36034E-05   -0.15267E-05  1960   0.260E-02
   1 F= -.82460794E+03 E0= -.82460794E+03  d E =-.104130E-04
  in kB      25.44555    25.46697    22.21271     0.00000     0.00000     0.00000
  external pressure =       24.38 kB  Pullay stress =        0.00 kB

CsTl at 2.5 GPa, as DFT relaxed it:
P-1; a 6.782, b 8.707, c 9.090, α 103.7, β 108.4, γ 108.1
Cs 2i 0.254 0.770 0.424
Cs 2i 0.158 0.278 0.376
Cs 2i 0.748 0.063 0.931
Tl 2i 0.773 0.521 0.964
Tl 2i 0.298 0.210 0.796
Tl 2i 0.624 0.398 0.210
Cs has 9 to 12 neighbours at 3.63–4.76 Å; Tl has 9 or 10 neighbours at 3.01–4.33 Å.

VASP's OSZICAR for CsTl at 2.5 GPa, and the stress from its OUTCAR, to which the script adds a correction for the finite basis (the Pulay stress):
       N       E                     dE             d eps       ncg     rms          rms(c)
DAV:   1    -0.475002504621E+03   -0.47500E+03   -0.43724E+00  4648   0.183E+01    0.124E+01
DAV:   2    -0.474882419420E+03    0.12009E+00   -0.55628E-01  5912   0.740E+00    0.529E+00
DAV:   3    -0.474848796326E+03    0.33623E-01   -0.21318E-01  5632   0.398E+00    0.893E-01
DAV:   4    -0.474852469445E+03   -0.36731E-02   -0.51578E-02  5568   0.191E+00    0.396E-01
DAV:   5    -0.474852923481E+03   -0.45404E-03   -0.22120E-03  5272   0.464E-01    0.247E-01
DAV:   6    -0.474853083472E+03   -0.15999E-03   -0.41339E-04  5480   0.136E-01    0.719E-02
DAV:   7    -0.474853117930E+03   -0.34458E-04   -0.13070E-04  5472   0.976E-02    0.138E-02
DAV:   8    -0.474853119803E+03   -0.18730E-05   -0.26121E-05  4352   0.408E-02
   1 F= -.47485312E+03 E0= -.47485303E+03  d E =-.172825E-03
  in kB      24.31037    24.28012    24.29749    -0.04029    -0.03464    -0.00305
  external pressure =       24.30 kB  Pullay stress =        0.00 kB

CsN2 at 2.5 GPa, as DFT relaxed it:
C2/m; a 8.274, b 7.215, c 4.023, α 90.0, β 101.4, γ 90.0
Cs 4i 0.723 0.000 0.460
N 8j 0.547 0.303 0.909
Cs has 12 N at 2.99–3.35 Å; N–N contacts of 1.16 Å.

VASP's OSZICAR for CsN2 at 2.5 GPa, and the stress from its OUTCAR, to which the script adds a correction for the finite basis (the Pulay stress):
       N       E                     dE             d eps       ncg     rms          rms(c)
DAV:   1    -0.181007284708E+03   -0.18101E+03   -0.81644E+00 15048   0.135E+01    0.727E+00
DAV:   2    -0.182133021908E+03   -0.11257E+01   -0.30131E+01 16520   0.198E+01    0.852E+00
DAV:   3    -0.180009911497E+03    0.21231E+01   -0.14004E+00 15544   0.116E+01    0.256E+00
DAV:   4    -0.180048981417E+03   -0.39070E-01   -0.15546E+00 14776   0.349E+00    0.197E+00
DAV:   5    -0.180026383740E+03    0.22598E-01   -0.82290E-01 15249   0.299E+00    0.122E+00
DAV:   6    -0.180013859173E+03    0.12525E-01   -0.41403E-02 13368   0.911E-01    0.597E-01
DAV:   7    -0.180010145858E+03    0.37133E-02   -0.40943E-02 17048   0.581E-01    0.784E-02
DAV:   8    -0.180010478652E+03   -0.33279E-03   -0.17262E-03 12304   0.247E-01    0.556E-02
DAV:   9    -0.180010464565E+03    0.14087E-04   -0.88584E-05 16288   0.614E-02    0.294E-02
DAV:  10    -0.180010457761E+03    0.68042E-05   -0.57570E-05 11928   0.370E-02    0.445E-03
DAV:  11    -0.180010458281E+03   -0.52066E-06   -0.55762E-06  7960   0.206E-02
   1 F= -.18001046E+03 E0= -.17998977E+03  d E =-.413801E-01
  in kB      23.47748    23.50363    23.27788    -0.00000    -0.00000     0.40727
  external pressure =       23.42 kB  Pullay stress =        0.00 kB

